# A shear to the peak of the stress for S15: CsRbZn3AuH9

Its self-consistent runs, the preliminary ones and those for corrections included. Energies and band edges depend on the cutoff and k-points, and different programs and functionals share no zero. A gap that is reported also takes in k-points off these meshes
| Program | Functional | Cutoff (eV) | Cell | Å³/atom | k-points | Energy (eV) | Band edges on its mesh (eV) | Pressure (GPa) | Largest force (eV/Å) |
| --- | --- | --- | --- | --- | --- | --- | --- | --- | --- |
| Our DFT code | r2scan+rvv10 | 500 | Cs4Rb4Au4Zn12H36 | 16.217 | 7 | −128958.14160 | 4.5544 6.0646 | 0.000 | 0.0007 |
| Our DFT code | r2scan+rvv10 | 500 | Cs4Rb4Au4Zn12H36 | 16.209 | 26 | −128958.07618 | 4.7970 6.0531 | 0.001 | 0.0026 |
| Our DFT code | r2scan+rvv10 | 500 | Cs4Rb4Au4Zn12H36 | 16.209 | 13 | −128958.05683 | 4.9751 5.8559 | 0.008 | 0.0005 |
| Our DFT code | r2scan+rvv10 | 500 | Cs4Rb4Au4Zn12H36 | 16.209 | 21 | −128958.06052 | 5.0125 5.8552 | 0.009 | 0.0006 |
| Our DFT code | r2scan+rvv10 | 500 | Cs4Rb4Au4Zn12H36 | 16.371 | 13 | −128958.04917 | 4.8544 5.7039 | −0.163 | 0.0003 |
| Our DFT code | r2scan+rvv10 | 500 | Cs4Rb4Au4Zn12H36 | 16.371 | 21 | −128958.05291 | 4.8927 5.7053 | −0.162 | 0.0006 |
| Our DFT code | r2scan+rvv10 | 500 | Cs4Rb4Au4Zn12H36 | 16.371 | 13 | −128958.04821 | 4.9161 5.7934 | −0.125 | 0.0003 |
| Our DFT code | r2scan+rvv10 | 500 | Cs4Rb4Au4Zn12H36 | 16.371 | 21 | −128958.05192 | 4.9509 5.7882 | −0.124 | 0.0005 |
| Our DFT code | r2scan+rvv10 | 500 | Cs4Rb4Au4Zn12H36 | 16.371 | 13 | −128958.04714 | 4.9067 5.7848 | −0.167 | 0.0003 |
| Our DFT code | r2scan+rvv10 | 500 | Cs4Rb4Au4Zn12H36 | 16.371 | 21 | −128958.05093 | 4.9433 5.7831 | −0.166 | 0.0004 |
| Our DFT code | r2scan+rvv10 | 500 | Cs4Rb4Au4Zn12H36 | 16.209 | 13 | −128958.05512 | 4.9769 5.8625 | −0.007 | 0.0001 |
| Our DFT code | r2scan+rvv10 | 500 | Cs4Rb4Au4Zn12H36 | 16.209 | 21 | −128958.05885 | 5.0139 5.8609 | −0.007 | 0.0005 |
| Our DFT code | r2scan+rvv10 | 500 | Cs4Rb4Au4Zn12H36 | 16.209 | 13 | −128958.05411 | 4.9779 5.8553 | 0.003 | 0.0003 |
| Our DFT code | r2scan+rvv10 | 500 | Cs4Rb4Au4Zn12H36 | 16.209 | 21 | −128958.05780 | 5.0152 5.8541 | 0.003 | 0.0005 |
| Our DFT code | r2scan+rvv10 | 500 | Cs4Rb4Au4Zn12H36 | 16.216 | 21 | −128958.06089 | 4.9999 5.8391 | −0.000 | 0.0002 |
| Our DFT code | r2scan+rvv10 | 500 | Cs4Rb4Au4Zn12H36 | 16.237 | 21 | −128957.99463 | 4.9807 5.7647 | 0.037 | 0.0004 |
| Our DFT code | r2scan+rvv10 | 500 | Cs4Rb4Au4Zn12H36 | 16.266 | 21 | −128957.99533 | 4.9664 5.7520 | −0.005 | 0.0006 |
| Our DFT code | r2scan+rvv10 | 500 | Cs4Rb4Au4Zn12H36 | 16.262 | 21 | −128957.99530 | 4.9695 5.7557 | −0.001 | 0.0002 |
| Our DFT code | r2scan+rvv10 | 500 | Cs4Rb4Au4Zn12H36 | 16.322 | 21 | −128957.79327 | 4.9186 5.6636 | 0.031 | 0.0004 |
| Our DFT code | r2scan+rvv10 | 500 | Cs4Rb4Au4Zn12H36 | 16.329 | 21 | −128957.79355 | 4.9298 5.6832 | −0.007 | 0.0009 |
| Our DFT code | r2scan+rvv10 | 500 | Cs4Rb4Au4Zn12H36 | 16.313 | 21 | −128957.79270 | 4.9437 5.6992 | −0.002 | 0.0007 |
| Our DFT code | r2scan+rvv10 | 500 | Cs4Rb4Au4Zn12H36 | 16.365 | 21 | −128957.49578 | 4.9065 5.6790 | 0.043 | 0.0005 |
| Our DFT code | r2scan+rvv10 | 500 | Cs4Rb4Au4Zn12H36 | 16.426 | 21 | −128957.50662 | 4.9051 5.6760 | −0.009 | 0.0002 |
| Our DFT code | r2scan+rvv10 | 500 | Cs4Rb4Au4Zn12H36 | 16.442 | 21 | −128957.50591 | 4.9489 5.7101 | −0.026 | 0.0006 |
| Our DFT code | r2scan+rvv10 | 500 | Cs4Rb4Au4Zn12H36 | 16.449 | 21 | −128957.51043 | 4.9318 5.6876 | −0.027 | 0.0004 |
| Our DFT code | r2scan+rvv10 | 500 | Cs4Rb4Au4Zn12H36 | 16.421 | 21 | −128957.51050 | 4.9434 5.6977 | −0.002 | 0.0004 |
| Our DFT code | r2scan+rvv10 | 500 | Cs4Rb4Au4Zn12H36 | 16.416 | 21 | −128957.53730 | 4.9644 5.7220 | −0.062 | 0.0005 |
| Our DFT code | r2scan+rvv10 | 500 | Cs4Rb4Au4Zn12H36 | 16.346 | 21 | −128957.71900 | 4.9654 5.8578 | −0.248 | 0.0008 |
| Our DFT code | r2scan+rvv10 | 500 | Cs4Rb4Au4Zn12H36 | 16.272 | 21 | −128957.72775 | 5.0458 5.9436 | −0.176 | 0.0003 |
| Our DFT code | r2scan+rvv10 | 500 | Cs4Rb4Au4Zn12H36 | 16.319 | 21 | −128957.73944 | 5.0079 5.9068 | −0.233 | 0.0003 |
| Our DFT code | r2scan+rvv10 | 500 | Cs4Rb4Au4Zn12H36 | 16.346 | 21 | −128957.75835 | 4.9741 5.8729 | −0.280 | 0.0003 |
| Our DFT code | r2scan+rvv10 | 500 | Cs4Rb4Au4Zn12H36 | 16.301 | 21 | −128957.80253 | 4.9632 5.8597 | −0.306 | 0.0006 |
| Our DFT code | r2scan+rvv10 | 500 | Cs4Rb4Au4Zn12H36 | 16.138 | 21 | −128957.84290 | 5.0168 5.9119 | −0.208 | 0.0002 |
| Our DFT code | r2scan+rvv10 | 500 | Cs4Rb4Au4Zn12H36 | 15.993 | 21 | −128957.85894 | 5.0880 5.9907 | −0.064 | 0.0002 |
| Our DFT code | r2scan+rvv10 | 500 | Cs4Rb4Au4Zn12H36 | 16.526 | 21 | −128957.38516 | 4.9387 5.7299 | −0.112 | 0.0003 |
| Our DFT code | r2scan+rvv10 | 500 | Cs4Rb4Au4Zn12H36 | 16.435 | 21 | −128957.40372 | 4.9542 5.7619 | −0.044 | 0.0008 |
| Our DFT code | r2scan+rvv10 | 500 | Cs4Rb4Au4Zn12H36 | 16.386 | 21 | −128957.40396 | 4.9611 5.7786 | −0.002 | 0.0006 |
| Our DFT code | r2scan+rvv10 | 500 | Cs4Rb4Au4Zn12H36 | 16.386 | 21 | −128957.40410 | 4.9699 5.7863 | −0.002 | 0.0005 |
| Our DFT code | r2scan+rvv10 | 500 | Cs4Rb4Au4Zn12H36 | 16.288 | 21 | −128957.90905 | 4.9589 5.7260 | 0.001 | 0.0001 |
| Our DFT code | r2scan+rvv10 | 500 | Cs4Rb4Au4Zn12H36 | 16.293 | 21 | −128957.90957 | 4.9511 5.7154 | −0.000 | 0.0006 |
| Our DFT code | r2scan+rvv10 | 500 | Cs4Rb4Au4Zn12H36 | 16.368 | 21 | −128957.65295 | 4.9321 5.7047 | −0.004 | 0.0003 |
| Our DFT code | r2scan+rvv10 | 500 | Cs4Rb4Au4Zn12H36 | 16.357 | 21 | −128957.65344 | 4.9330 5.7023 | 0.000 | 0.0001 |
| Our DFT code | r2scan+rvv10 | 500 | Cs4Rb4Au4Zn12H36 | 16.347 | 21 | −128957.65337 | 4.9348 5.7001 | 0.002 | 0.0004 |
| Our DFT code | r2scan+rvv10 | 500 | Cs4Rb4Au4Zn12H36 | 16.330 | 21 | −128957.72521 | 4.9392 5.6977 | −0.003 | 0.0003 |
| Our DFT code | r2scan+rvv10 | 500 | Cs4Rb4Au4Zn12H36 | 16.384 | 21 | −128957.58121 | 4.9318 5.7068 | −0.000 | 0.0003 |
| Our DFT code | r2scan+rvv10 | 500 | Cs4Rb4Au4Zn12H36 | 16.369 | 21 | −128957.57973 | 4.9449 5.7202 | 0.007 | 0.0004 |
